# A comparison of methods: TaVCu18As3PO24 (part 2 of 2)

The nominal charges in TaVCu18As3PO24 are Ta +5, V +5, Cu +1, As +5, P +5 and O -2.

VASP's OUTCAR for Cu3As2O8, relaxed in r2SCAN+D3(BJ)
  FREE ENERGIE OF THE ION-ELECTRON SYSTEM (eV)
  ---------------------------------------------------
  free  energy   TOTEN  =      -250.68774058 eV
  energy  without entropy=     -250.68774058  energy(sigma->0) =     -250.68774058
 Edisp (eV)   -2.60349
  in kB      -4.64843    -4.64163    -4.49387     0.00000     0.00000     0.22040
  external pressure =       -4.59 kB  Pullay stress =        0.00 kB
 VOLUME and BASIS-vectors are now :
 -----------------------------------------------------------------------------
  energy-cutoff  :      600.00
  volume of cell :      292.82
      direct lattice vectors                 reciprocal lattice vectors
    -1.864332954  0.000000000  4.715592600     0.000083131 -0.000000000  0.212095291
     5.376212800 -0.000000000 -0.002107215     0.186033370 -0.000000000  0.073549217
     0.000000000 11.551785899  0.000000000     0.000000000  0.086566701  0.000000000
  length of vectors
     5.070754474  5.376213213 11.551785899     0.212095307  0.200044750  0.086566701

VASP's OUTCAR for Cu3As2O8, relaxed in r2SCAN+D4
  FREE ENERGIE OF THE ION-ELECTRON SYSTEM (eV)
  ---------------------------------------------------
  free  energy   TOTEN  =      -250.66253741 eV
  energy  without entropy=     -250.66253741  energy(sigma->0) =     -250.66253741
  Edisp (eV):   -2.57447
  in kB      -4.46422    -4.45040    -4.54619     0.00000     0.00000     0.18867
  external pressure =       -4.49 kB  Pullay stress =        0.00 kB
 VOLUME and BASIS-vectors are now :
 -----------------------------------------------------------------------------
  energy-cutoff  :      600.00
  volume of cell :      293.29
      direct lattice vectors                 reciprocal lattice vectors
    -1.866559141 -0.000000000  4.718839211     0.000118157  0.000000000  0.211963261
     5.380378617  0.000000000 -0.002999247     0.185901517  0.000000000  0.073534223
    -0.000000000 11.554478396  0.000000000     0.000000000  0.086546529  0.000000000
  length of vectors
     5.074592252  5.380379453 11.554478396     0.211963294  0.199916623  0.086546529

VASP's OUTCAR for Cu3As2O8, relaxed in r2SCAN+rVV10
  FREE ENERGIE OF THE ION-ELECTRON SYSTEM (eV)
  ---------------------------------------------------
  free  energy   TOTEN  =      -241.53829063 eV
  energy  without entropy=     -241.53829063  energy(sigma->0) =     -241.53829063
  in kB      -3.94654    -4.66464    -3.95790     0.00000     0.00000    -0.11532
  external pressure =       -4.19 kB  Pullay stress =        0.00 kB
 VOLUME and BASIS-vectors are now :
 -----------------------------------------------------------------------------
  energy-cutoff  :      600.00
  volume of cell :      292.68
      direct lattice vectors                 reciprocal lattice vectors
    -1.871683289 -0.000000000  4.713860585    -0.000439696  0.000000000  0.211965757
     5.374518525  0.000000000  0.011148758     0.185910054 -0.000000000  0.073817359
     0.000000000 11.543059745  0.000000000    -0.000000000  0.086632143  0.000000000
  length of vectors
     5.071851728  5.374530088 11.543059745     0.211966213  0.200028875  0.086632143

VASP's OUTCAR for TaPO5, relaxed in r2SCAN+D3(BJ)
  FREE ENERGIE OF THE ION-ELECTRON SYSTEM (eV)
  ---------------------------------------------------
  free  energy   TOTEN  =      -441.47208542 eV
  energy  without entropy=     -441.47208542  energy(sigma->0) =     -441.47208542
 Edisp (eV)   -1.97081
  in kB      -1.12302    -1.60741    -1.23578     0.00000     0.00000     0.00000
  external pressure =       -1.32 kB  Pullay stress =        0.00 kB
 VOLUME and BASIS-vectors are now :
 -----------------------------------------------------------------------------
  energy-cutoff  :      600.00
  volume of cell :      395.23
      direct lattice vectors                 reciprocal lattice vectors
     5.284977818  0.000000000  0.000000000     0.189215553  0.000000000  0.000000000
     0.000000000  6.647757832  0.000000000     0.000000000  0.150426659  0.000000000
     0.000000000  0.000000000 11.249368378     0.000000000  0.000000000  0.088893880
  length of vectors
     5.284977818  6.647757832 11.249368378     0.189215553  0.150426659  0.088893880

VASP's OUTCAR for TaPO5, relaxed in r2SCAN+D4
  FREE ENERGIE OF THE ION-ELECTRON SYSTEM (eV)
  ---------------------------------------------------
  free  energy   TOTEN  =      -441.18987488 eV
  energy  without entropy=     -441.18987488  energy(sigma->0) =     -441.18987488
  Edisp (eV):   -1.68417
  in kB      -1.19959    -1.66883    -1.25702     0.00000     0.00000     0.00000
  external pressure =       -1.38 kB  Pullay stress =        0.00 kB
 VOLUME and BASIS-vectors are now :
 -----------------------------------------------------------------------------
  energy-cutoff  :      600.00
  volume of cell :      396.12
      direct lattice vectors                 reciprocal lattice vectors
     5.290271926  0.000000000  0.000000000     0.189026200  0.000000000  0.000000000
     0.000000000  6.652979271  0.000000000     0.000000000  0.150308600  0.000000000
     0.000000000  0.000000000 11.254673681     0.000000000  0.000000000  0.088851976
  length of vectors
     5.290271926  6.652979271 11.254673681     0.189026200  0.150308600  0.088851976

VASP's OUTCAR for TaPO5, relaxed in r2SCAN+rVV10
  FREE ENERGIE OF THE ION-ELECTRON SYSTEM (eV)
  ---------------------------------------------------
  free  energy   TOTEN  =      -432.91086297 eV
  energy  without entropy=     -432.91086297  energy(sigma->0) =     -432.91086297
  in kB       0.00982    -0.22013     0.16017     0.00000     0.00000     0.00000
  external pressure =       -0.02 kB  Pullay stress =        0.00 kB
 VOLUME and BASIS-vectors are now :
 -----------------------------------------------------------------------------
  energy-cutoff  :      600.00
  volume of cell :      392.10
      direct lattice vectors                 reciprocal lattice vectors
     5.265944998  0.000000000  0.000000000     0.189899439  0.000000000  0.000000000
     0.000000000  6.630149674  0.000000000     0.000000000  0.150826158  0.000000000
     0.000000000  0.000000000 11.230513701     0.000000000  0.000000000  0.089043122
  length of vectors
     5.265944998  6.630149674 11.230513701     0.189899439  0.150826158  0.089043122

VASP's OUTCAR for V2AsO6, relaxed in r2SCAN+D3(BJ)
  FREE ENERGIE OF THE ION-ELECTRON SYSTEM (eV)
  ---------------------------------------------------
  free  energy   TOTEN  =      -414.01096478 eV
  energy  without entropy=     -414.01093238  energy(sigma->0) =     -414.01094858
 Edisp (eV)   -3.66839
  in kB      -9.35463    -9.53287    -9.60380     0.00000     0.00000     0.00000
  external pressure =       -9.50 kB  Pullay stress =        0.00 kB
 VOLUME and BASIS-vectors are now :
 -----------------------------------------------------------------------------
  energy-cutoff  :      600.00
  volume of cell :      391.16
      direct lattice vectors                 reciprocal lattice vectors
     4.734078834  0.000000000  0.000000000     0.211234336  0.000000000  0.000000000
     0.000000000  8.782434860  0.000000000     0.000000000  0.113863640  0.000000000
     0.000000000  0.000000000  9.408058147     0.000000000  0.000000000  0.106291860
  length of vectors
     4.734078834  8.782434860  9.408058147     0.211234336  0.113863640  0.106291860

VASP's OUTCAR for V2AsO6, relaxed in r2SCAN+D4
  FREE ENERGIE OF THE ION-ELECTRON SYSTEM (eV)
  ---------------------------------------------------
  free  energy   TOTEN  =      -413.48460736 eV
  energy  without entropy=     -413.48457222  energy(sigma->0) =     -413.48458979
  Edisp (eV):   -3.13611
  in kB      -9.16435    -9.24690    -9.42663     0.00000     0.00000     0.00000
  external pressure =       -9.28 kB  Pullay stress =        0.00 kB
 VOLUME and BASIS-vectors are now :
 -----------------------------------------------------------------------------
  energy-cutoff  :      600.00
  volume of cell :      391.93
      direct lattice vectors                 reciprocal lattice vectors
     4.735067076  0.000000000  0.000000000     0.211190250  0.000000000  0.000000000
     0.000000000  8.788310721  0.000000000     0.000000000  0.113787511  0.000000000
     0.000000000  0.000000000  9.418407260     0.000000000  0.000000000  0.106175065
  length of vectors
     4.735067076  8.788310721  9.418407260     0.211190250  0.113787511  0.106175065

VASP's OUTCAR for V2AsO6, relaxed in r2SCAN+rVV10
  FREE ENERGIE OF THE ION-ELECTRON SYSTEM (eV)
  ---------------------------------------------------
  free  energy   TOTEN  =      -401.92010227 eV
  energy  without entropy=     -401.92005972  energy(sigma->0) =     -401.92008099
  in kB      -9.52605    -9.70811    -9.61253     0.00000     0.00000     0.00000
  external pressure =       -9.62 kB  Pullay stress =        0.00 kB
 VOLUME and BASIS-vectors are now :
 -----------------------------------------------------------------------------
  energy-cutoff  :      600.00
  volume of cell :      390.93
      direct lattice vectors                 reciprocal lattice vectors
     4.734706350  0.000000000  0.000000000     0.211206340  0.000000000  0.000000000
     0.000000000  8.782535688  0.000000000     0.000000000  0.113862333  0.000000000
     0.000000000  0.000000000  9.401226477     0.000000000  0.000000000  0.106369100
  length of vectors
     4.734706350  8.782535688  9.401226477     0.211206340  0.113862333  0.106369100

VASP's OUTCAR for Cu, relaxed in r2SCAN+D3(BJ)
  FREE ENERGIE OF THE ION-ELECTRON SYSTEM (eV)
  ---------------------------------------------------
  free  energy   TOTEN  =       -11.14446039 eV
  energy  without entropy=      -11.14296479  energy(sigma->0) =      -11.14371259
 Edisp (eV)   -0.29137
  in kB     -13.86628   -13.86628   -13.86628    -0.00000     0.00000     0.00000
  external pressure =      -13.87 kB  Pullay stress =        0.00 kB
 VOLUME and BASIS-vectors are now :
 -----------------------------------------------------------------------------
  energy-cutoff  :      600.00
  volume of cell :       11.13
      direct lattice vectors                 reciprocal lattice vectors
    -0.000000000  1.771993795  1.771993795    -0.282168031  0.282168031  0.282168031
     1.771993795 -0.000000000  1.771993795     0.282168031 -0.282168031  0.282168031
     1.771993795  1.771993795 -0.000000000     0.282168031  0.282168031 -0.282168031
  length of vectors
     2.505977657  2.505977657  2.505977657     0.488729366  0.488729366  0.488729366

VASP's OUTCAR for Cu, relaxed in r2SCAN+D4
  FREE ENERGIE OF THE ION-ELECTRON SYSTEM (eV)
  ---------------------------------------------------
  free  energy   TOTEN  =       -11.05715706 eV
  energy  without entropy=      -11.05565440  energy(sigma->0) =      -11.05640573
  Edisp (eV):   -0.20130
  in kB     -15.65933   -15.65933   -15.65933    -0.00000    -0.00000     0.00000
  external pressure =      -15.66 kB  Pullay stress =        0.00 kB
 VOLUME and BASIS-vectors are now :
 -----------------------------------------------------------------------------
  energy-cutoff  :      600.00
  volume of cell :       11.26
      direct lattice vectors                 reciprocal lattice vectors
     0.000000000  1.779123073  1.779123073    -0.281037331  0.281037331  0.281037331
     1.779123073  0.000000000  1.779123073     0.281037331 -0.281037331  0.281037331
     1.779123073  1.779123073  0.000000000     0.281037331  0.281037331 -0.281037331
  length of vectors
     2.516059980  2.516059980  2.516059980     0.486770936  0.486770936  0.486770936

VASP's OUTCAR for Cu, relaxed in r2SCAN+rVV10
  FREE ENERGIE OF THE ION-ELECTRON SYSTEM (eV)
  ---------------------------------------------------
  free  energy   TOTEN  =       -10.54702623 eV
  energy  without entropy=      -10.54551812  energy(sigma->0) =      -10.54627217
  in kB     -15.58935   -15.58935   -15.58935    -0.00000     0.00000     0.00000
  external pressure =      -15.59 kB  Pullay stress =        0.00 kB
 VOLUME and BASIS-vectors are now :
 -----------------------------------------------------------------------------
  energy-cutoff  :      600.00
  volume of cell :       11.29
      direct lattice vectors                 reciprocal lattice vectors
     0.000000000  1.780353167  1.780353167    -0.280843155  0.280843155  0.280843155
     1.780353167  0.000000000  1.780353167     0.280843155 -0.280843155  0.280843155
     1.780353167  1.780353167 -0.000000000     0.280843155  0.280843155 -0.280843155
  length of vectors
     2.517799595  2.517799595  2.517799595     0.486434613  0.486434613  0.486434613

VASP's OUTCAR for Cu2O, relaxed in r2SCAN+D3(BJ)
  FREE ENERGIE OF THE ION-ELECTRON SYSTEM (eV)
  ---------------------------------------------------
  free  energy   TOTEN  =       -59.30276296 eV
  energy  without entropy=      -59.30276296  energy(sigma->0) =      -59.30276296
 Edisp (eV)   -0.89732
  in kB     -11.33620   -11.33620   -11.33620    -0.00000    -0.00000     0.00000
  external pressure =      -11.34 kB  Pullay stress =        0.00 kB
 VOLUME and BASIS-vectors are now :
 -----------------------------------------------------------------------------
  energy-cutoff  :      600.00
  volume of cell :       75.58
      direct lattice vectors                 reciprocal lattice vectors
     4.227932942  0.000000000  0.000000000     0.236522200  0.000000000  0.000000000
     0.000000000  4.227932942  0.000000000     0.000000000  0.236522200  0.000000000
     0.000000000  0.000000000  4.227932942     0.000000000  0.000000000  0.236522200
  length of vectors
     4.227932942  4.227932942  4.227932942     0.236522200  0.236522200  0.236522200

VASP's OUTCAR for Cu2O, relaxed in r2SCAN+D4
  FREE ENERGIE OF THE ION-ELECTRON SYSTEM (eV)
  ---------------------------------------------------
  free  energy   TOTEN  =       -59.15970429 eV
  energy  without entropy=      -59.15970429  energy(sigma->0) =      -59.15970429
  Edisp (eV):   -0.75138
  in kB     -10.99226   -10.99226   -10.99226    -0.00000    -0.00000     0.00000
  external pressure =      -10.99 kB  Pullay stress =        0.00 kB
 VOLUME and BASIS-vectors are now :
 -----------------------------------------------------------------------------
  energy-cutoff  :      600.00
  volume of cell :       75.88
      direct lattice vectors                 reciprocal lattice vectors
     4.233670583 -0.000000000  0.000000000     0.236201655  0.000000000  0.000000000
     0.000000000  4.233670583  0.000000000     0.000000000  0.236201655 -0.000000000
     0.000000000  0.000000000  4.233670583    -0.000000000  0.000000000  0.236201655
  length of vectors
     4.233670583  4.233670583  4.233670583     0.236201655  0.236201655  0.236201655

VASP's OUTCAR for Cu2O, relaxed in r2SCAN+rVV10
  FREE ENERGIE OF THE ION-ELECTRON SYSTEM (eV)
  ---------------------------------------------------
  free  energy   TOTEN  =       -56.65848760 eV
  energy  without entropy=      -56.65848760  energy(sigma->0) =      -56.65848760
  in kB     -12.16393   -12.16393   -12.16393     0.00000     0.00000    -0.00000
  external pressure =      -12.16 kB  Pullay stress =        0.00 kB
 VOLUME and BASIS-vectors are now :
 -----------------------------------------------------------------------------
  energy-cutoff  :      600.00
  volume of cell :       75.88
      direct lattice vectors                 reciprocal lattice vectors
     4.233531638  0.000000000  0.000000000     0.236209408  0.000000000  0.000000000
     0.000000000  4.233531638  0.000000000     0.000000000  0.236209408  0.000000000
     0.000000000  0.000000000  4.233531638     0.000000000  0.000000000  0.236209408
  length of vectors
     4.233531638  4.233531638  4.233531638     0.236209408  0.236209408  0.236209408

VASP's OUTCAR for V3As2O9, relaxed in r2SCAN+D3(BJ)
  FREE ENERGIE OF THE ION-ELECTRON SYSTEM (eV)
  ---------------------------------------------------
  free  energy   TOTEN  =      -163.57278398 eV
  energy  without entropy=     -163.57278398  energy(sigma->0) =     -163.57278398
 Edisp (eV)   -1.36919
  in kB      -8.08407    -7.84153    -7.76042    -0.00000     0.00000    -0.06632
  external pressure =       -7.90 kB  Pullay stress =        0.00 kB
 VOLUME and BASIS-vectors are now :
 -----------------------------------------------------------------------------
  energy-cutoff  :      600.00
  volume of cell :      168.88
      direct lattice vectors                 reciprocal lattice vectors
     4.322190598 -3.194063704 -0.000692366     0.115686935 -0.156540397  0.030302893
     4.322190598  3.194063704 -0.000692366     0.115686935  0.156540397  0.030302893
    -1.602167153 -0.000000000  6.116571416     0.000026190  0.000000000  0.163497145
  length of vectors
     5.374325538  5.374325538  6.322925389     0.196993980  0.196993980  0.163497147

VASP's OUTCAR for V3As2O9, relaxed in r2SCAN+D4
  FREE ENERGIE OF THE ION-ELECTRON SYSTEM (eV)
  ---------------------------------------------------
  free  energy   TOTEN  =      -163.39030793 eV
  energy  without entropy=     -163.39030793  energy(sigma->0) =     -163.39030793
  Edisp (eV):   -1.18450
  in kB      -7.85478    -8.10352    -7.88520    -0.00000     0.00000    -0.00233
  external pressure =       -7.95 kB  Pullay stress =        0.00 kB
 VOLUME and BASIS-vectors are now :
 -----------------------------------------------------------------------------
  energy-cutoff  :      600.00
  volume of cell :      169.15
      direct lattice vectors                 reciprocal lattice vectors
     4.324270602 -3.195556206 -0.001616780     0.115637768 -0.156467284  0.030306464
     4.324270602  3.195556206 -0.001616780     0.115637768  0.156467284  0.030306464
    -1.604245589 -0.000000000  6.121181836     0.000061086  0.000000000  0.163383155
  length of vectors
     5.376885560  5.376885560  6.327912056     0.196907557  0.196907557  0.163383166

VASP's OUTCAR for V3As2O9, relaxed in r2SCAN+rVV10
  FREE ENERGIE OF THE ION-ELECTRON SYSTEM (eV)
  ---------------------------------------------------
  free  energy   TOTEN  =      -158.74517460 eV
  energy  without entropy=     -158.74517459  energy(sigma->0) =     -158.74517459
  in kB      -8.00780    -8.03551    -7.94224     0.00000    -0.00000    -0.02744
  external pressure =       -8.00 kB  Pullay stress =        0.00 kB
 VOLUME and BASIS-vectors are now :
 -----------------------------------------------------------------------------
  energy-cutoff  :      600.00
  volume of cell :      168.75
      direct lattice vectors                 reciprocal lattice vectors
     4.322084913 -3.192484791 -0.007396745     0.115736409 -0.156617817  0.030092834
     4.322084913  3.192484791 -0.007396745     0.115736409  0.156617817  0.030092834
    -1.590682522  0.000000000  6.117731574     0.000279866 -0.000000000  0.163532049
  length of vectors
     5.373307347  5.373307347  6.321147878     0.197052368  0.197052368  0.163532288

VASP's OUTCAR for CuAs2O4, relaxed in r2SCAN+D3(BJ)
  FREE ENERGIE OF THE ION-ELECTRON SYSTEM (eV)
  ---------------------------------------------------
  free  energy   TOTEN  =      -291.72090405 eV
  energy  without entropy=     -291.72090405  energy(sigma->0) =     -291.72090405
 Edisp (eV)   -2.54787
  in kB      -2.30893    -2.30893    -2.48583     0.00000     0.00000     0.00000
  external pressure =       -2.37 kB  Pullay stress =        0.00 kB
 VOLUME and BASIS-vectors are now :
 -----------------------------------------------------------------------------
  energy-cutoff  :      600.00
  volume of cell :      405.60
      direct lattice vectors                 reciprocal lattice vectors
     0.000000000  0.000000000  5.532294868     0.000000000  0.000000000  0.180756815
     8.562461804  0.000000000  0.000000000     0.116788842  0.000000000  0.000000000
     0.000000000  8.562461804  0.000000000     0.000000000  0.116788842  0.000000000
  length of vectors
     5.532294868  8.562461804  8.562461804     0.180756815  0.116788842  0.116788842

VASP's OUTCAR for CuAs2O4, relaxed in r2SCAN+D4
  FREE ENERGIE OF THE ION-ELECTRON SYSTEM (eV)
  ---------------------------------------------------
  free  energy   TOTEN  =      -291.66376108 eV
  energy  without entropy=     -291.66376108  energy(sigma->0) =     -291.66376108
  Edisp (eV):   -2.48630
  in kB      -1.53500    -1.53500    -1.56901     0.00000    -0.00000    -0.00000
  external pressure =       -1.55 kB  Pullay stress =        0.00 kB
 VOLUME and BASIS-vectors are now :
 -----------------------------------------------------------------------------
  energy-cutoff  :      600.00
  volume of cell :      406.22
      direct lattice vectors                 reciprocal lattice vectors
     0.000000000  0.000000000  5.531533597     0.000000000  0.000000000  0.180781691
     8.569505342  0.000000000  0.000000000     0.116692850  0.000000000  0.000000000
     0.000000000  8.569505342  0.000000000     0.000000000  0.116692850  0.000000000
  length of vectors
     5.531533597  8.569505342  8.569505342     0.180781691  0.116692850  0.116692850

VASP's OUTCAR for CuAs2O4, relaxed in r2SCAN+rVV10
  FREE ENERGIE OF THE ION-ELECTRON SYSTEM (eV)
  ---------------------------------------------------
  free  energy   TOTEN  =      -281.20134252 eV
  energy  without entropy=     -281.20134252  energy(sigma->0) =     -281.20134252
  in kB      -2.71785    -2.71785    -2.32443     0.00000     0.00000     0.00000
  external pressure =       -2.59 kB  Pullay stress =        0.00 kB
 VOLUME and BASIS-vectors are now :
 -----------------------------------------------------------------------------
  energy-cutoff  :      600.00
  volume of cell :      403.85
      direct lattice vectors                 reciprocal lattice vectors
     0.000000000  0.000000000  5.525608414     0.000000000  0.000000000  0.180975546
     8.549069415  0.000000000  0.000000000     0.116971796  0.000000000  0.000000000
     0.000000000  8.549069415  0.000000000     0.000000000  0.116971796  0.000000000
  length of vectors
     5.525608414  8.549069415  8.549069415     0.180975546  0.116971796  0.116971796

VASP's OUTCAR for As4O6 gas, relaxed in r2SCAN+D3(BJ)
  FREE ENERGIE OF THE ION-ELECTRON SYSTEM (eV)
  ---------------------------------------------------
  free  energy   TOTEN  =      -107.08068363 eV
  energy  without entropy=     -107.08068363  energy(sigma->0) =     -107.08068363
 Edisp (eV)   -0.15396
  in kB      -0.06370    -0.06468    -0.07003    -0.00457    -0.00368    -0.00057
  external pressure =       -0.07 kB  Pullay stress =        0.00 kB
 VOLUME and BASIS-vectors are now :
 -----------------------------------------------------------------------------
  energy-cutoff  :      600.00
  volume of cell :     3466.67
      direct lattice vectors                 reciprocal lattice vectors
    14.836370000  0.000000000  0.000000000     0.067401932 -0.000000000 -0.000000000
     0.000000000 15.136670000  0.000000000     0.000000000  0.066064729 -0.000000000
     0.000000000  0.000000000 15.436700000     0.000000000 -0.000000000  0.064780685
  length of vectors
    14.836370000 15.136670000 15.436700000     0.067401932  0.066064729  0.064780685

VASP's OUTCAR for As4O6 gas, relaxed in r2SCAN+D4
  FREE ENERGIE OF THE ION-ELECTRON SYSTEM (eV)
  ---------------------------------------------------
  free  energy   TOTEN  =      -107.09411637 eV
  energy  without entropy=     -107.09411637  energy(sigma->0) =     -107.09411637
  Edisp (eV):   -0.16739
  in kB      -0.06529    -0.06645    -0.07166    -0.00494    -0.00367    -0.00021
  external pressure =       -0.07 kB  Pullay stress =        0.00 kB
 VOLUME and BASIS-vectors are now :
 -----------------------------------------------------------------------------
  energy-cutoff  :      600.00
  volume of cell :     3466.67
      direct lattice vectors                 reciprocal lattice vectors
    14.836370000  0.000000000  0.000000000     0.067401932 -0.000000000 -0.000000000
     0.000000000 15.136670000  0.000000000     0.000000000  0.066064729 -0.000000000
     0.000000000  0.000000000 15.436700000     0.000000000 -0.000000000  0.064780685
  length of vectors
    14.836370000 15.136670000 15.436700000     0.067401932  0.066064729  0.064780685

VASP's OUTCAR for As4O6 gas, relaxed in r2SCAN+rVV10
  FREE ENERGIE OF THE ION-ELECTRON SYSTEM (eV)
  ---------------------------------------------------
  free  energy   TOTEN  =      -103.23795016 eV
  energy  without entropy=     -103.23795016  energy(sigma->0) =     -103.23795016
  in kB      -0.07065    -0.06883    -0.07193    -0.00474    -0.00404    -0.00284
  external pressure =       -0.07 kB  Pullay stress =        0.00 kB
 VOLUME and BASIS-vectors are now :
 -----------------------------------------------------------------------------
  energy-cutoff  :      600.00
  volume of cell :     3466.67
      direct lattice vectors                 reciprocal lattice vectors
    14.836370000  0.000000000  0.000000000     0.067401932 -0.000000000 -0.000000000
     0.000000000 15.136670000  0.000000000     0.000000000  0.066064729 -0.000000000
     0.000000000  0.000000000 15.436700000     0.000000000 -0.000000000  0.064780685
  length of vectors
    14.836370000 15.136670000 15.436700000     0.067401932  0.066064729  0.064780685

VASP's OUTCAR for VCuO3, relaxed in r2SCAN+D3(BJ)
  FREE ENERGIE OF THE ION-ELECTRON SYSTEM (eV)
  ---------------------------------------------------
  free  energy   TOTEN  =      -220.56026055 eV
  energy  without entropy=     -220.56026055  energy(sigma->0) =     -220.56026055
 Edisp (eV)   -2.23183
  in kB      -8.44167    -8.74315    -8.63859    -0.01809    -0.28289    -0.02717
  external pressure =       -8.61 kB  Pullay stress =        0.00 kB
 VOLUME and BASIS-vectors are now :
 -----------------------------------------------------------------------------
  energy-cutoff  :      600.00
  volume of cell :      215.19
      direct lattice vectors                 reciprocal lattice vectors
     3.525340799 -0.000542007  0.000541000     0.283664045 -0.008782985 -0.031776180
     0.224453514  7.253801140 -0.001278750     0.000025825  0.137852638 -0.030173458
     0.999637743  1.841633599  8.414675632    -0.000018234  0.000021514  0.118837451
  length of vectors
     3.525340882  7.257273042  8.671658199     0.285573382  0.141116221  0.118837455

VASP's OUTCAR for VCuO3, relaxed in r2SCAN+D4
  FREE ENERGIE OF THE ION-ELECTRON SYSTEM (eV)
  ---------------------------------------------------
  free  energy   TOTEN  =      -220.21814544 eV
  energy  without entropy=     -220.21814544  energy(sigma->0) =     -220.21814544
  Edisp (eV):   -1.87658
  in kB     -10.36742   -10.44819   -10.42717    -0.00851    -0.02339    -0.12853
  external pressure =      -10.41 kB  Pullay stress =        0.00 kB
 VOLUME and BASIS-vectors are now :
 -----------------------------------------------------------------------------
  energy-cutoff  :      600.00
  volume of cell :      216.57
      direct lattice vectors                 reciprocal lattice vectors
     3.523127466 -0.004941753 -0.009357190     0.283742631 -0.008623239 -0.031625797
     0.222297849  7.272787092  0.011395723     0.000112987  0.137542576 -0.030097996
     0.998263381  1.848748351  8.452203849     0.000313971 -0.000194989  0.118317906
  length of vectors
     3.523143358  7.276192567  8.709428807     0.285629886  0.140797239  0.118318483

VASP's OUTCAR for VCuO3, relaxed in r2SCAN+rVV10
  FREE ENERGIE OF THE ION-ELECTRON SYSTEM (eV)
  ---------------------------------------------------
  free  energy   TOTEN  =      -213.57650565 eV
  energy  without entropy=     -213.57650565  energy(sigma->0) =     -213.57650565
  in kB      -9.50653    -9.78026    -9.91205     0.02521     0.05582    -0.03414
  external pressure =       -9.73 kB  Pullay stress =        0.00 kB
 VOLUME and BASIS-vectors are now :
 -----------------------------------------------------------------------------
  energy-cutoff  :      600.00
  volume of cell :      214.75
      direct lattice vectors                 reciprocal lattice vectors
     3.525552084 -0.027691564 -0.023072875     0.283328970 -0.011353855 -0.034436613
     0.289534965  7.249367973 -0.007974909     0.000885433  0.137874497 -0.030179187
     1.093222314  1.829735097  8.391272490     0.000779891  0.000099814  0.119048067
  length of vectors
     3.525736331  7.255151969  8.657743329     0.285639801  0.141141575  0.119050664
